# Excerpts of the magnetic runs: Cr2Se2O7 (part 2 of 3)

These runs are our DFT code's, and start from VASP's structure. Unless another functional is named they are based on r²SCAN, with a Hubbard U where the polymorph has one.

The nominal charges in Cr2Se2O7 are Cr +3, Se +4 and O -2.

Starting structure, polymorph S2, as r²SCAN+rVV10 relaxed it
atoms  volume (Å³ an atom)
22     12.525

Our DFT code, linear response in r²SCAN+U, polymorph S2, in a first state, with U in = Cr 4.0 eV, cell repeated 2×1×1
Crystal: 44 atoms, lattice volume = 551.095 Å³
Cr (atom 14 and its equivalents): n₀ = 4.1864, χ₀ = -0.2084 eV⁻¹, χ = -0.1190 eV⁻¹, U = 3.607 eV
Cr (atom 15 and its equivalents): n₀ = 4.1672, χ₀ = -0.2064 eV⁻¹, χ = -0.1183 eV⁻¹, U = 3.607 eV
Cr (atom 16 and its equivalents): n₀ = 4.1593, χ₀ = -0.2132 eV⁻¹, χ = -0.1204 eV⁻¹, U = 3.609 eV
Cr (atom 17 and its equivalents): n₀ = 4.1768, χ₀ = -0.2080 eV⁻¹, χ = -0.1186 eV⁻¹, U = 3.619 eV

Our DFT code, linear response in r²SCAN+U, polymorph S2, in the lowest state of the search below, with U in = Cr 3.61 eV, cell repeated 2×1×1
Crystal: 44 atoms, lattice volume = 551.095 Å³
Cr (atom 14 and its equivalents): n₀ = 4.1975, χ₀ = -0.2116 eV⁻¹, χ = -0.1199 eV⁻¹, U = 3.609 eV
Cr (atom 15 and its equivalents): n₀ = 4.1782, χ₀ = -0.2094 eV⁻¹, χ = -0.1193 eV⁻¹, U = 3.609 eV
Cr (atom 16 and its equivalents): n₀ = 4.1708, χ₀ = -0.2166 eV⁻¹, χ = -0.1215 eV⁻¹, U = 3.612 eV
Cr (atom 17 and its equivalents): n₀ = 4.1880, χ₀ = -0.2112 eV⁻¹, χ = -0.1196 eV⁻¹, U = 3.623 eV

U by element, polymorph S2. The U used comes from the state before the last search, as the mean over that element's sites, and the last column is how far it moves when recalculated in that search's lowest state
element  U used (eV)  from             change (eV)
Cr       3.61         linear response  0.0

Occupation-matrix control in r²SCAN+U, polymorph S2, Cr with 3 electrons: 12 of 12 starts converged (the shell has 10 high-spin fillings), and the lowest 10 are listed
start                  above lowest (eV an ion)  gap (eV)  moments (μB)
↑ xz yz xy, ↓ none     0.0000                    2.61      Cr |m| 2.39 to 2.44
↑ z2 xz yz, ↓ none     0.0000                    2.61      Cr |m| 2.39 to 2.44
↑ xz yz x2-y2, ↓ none  0.0000                    2.61      Cr |m| 2.39 to 2.44
↑ z2 xz xy, ↓ none     0.0000                    2.61      Cr |m| 2.39 to 2.44
↑ z2 yz xy, ↓ none     0.0000                    2.61      Cr |m| 2.39 to 2.44
↑ xz x2-y2 xy, ↓ none  0.0000                    2.61      Cr |m| 2.39 to 2.44
↑ yz x2-y2 xy, ↓ none  0.0000                    2.61      Cr |m| 2.39 to 2.44
↑ z2 xz x2-y2, ↓ none  0.0000                    2.61      Cr |m| 2.39 to 2.44
↑ z2 x2-y2 xy, ↓ none  0.0000                    2.61      Cr |m| 2.39 to 2.44
↑ z2 yz x2-y2, ↓ none  0.4149                    1.06      Cr |m| 2.39 to 2.45

Our DFT code, U-ramping in r²SCAN+U, polymorph S2 (some columns)
ramp step   1: up U = 0.0000 eV  F+E_penalty+E_count = -43400.00432378 eV  (n_scf = 21, accepted)
ramp step   2: up U = 0.2500 eV  F+E_penalty+E_count = -43399.44771274 eV  (n_scf = 11, accepted)
ramp step   3: up U = 0.5000 eV  F+E_penalty+E_count = -43398.89513677 eV  (n_scf = 11, accepted)
ramp step   4: up U = 1.0000 eV  F+E_penalty+E_count = -43397.80164133 eV  (n_scf = 12, accepted)
ramp step   5: up U = 1.5000 eV  F+E_penalty+E_count = -43396.72305132 eV  (n_scf = 12, accepted)
ramp step   6: up U = 2.2500 eV  F+E_penalty+E_count = -43395.13174659 eV  (n_scf = 13, accepted)
ramp step   7: up U = 3.0000 eV  F+E_penalty+E_count = -43393.57085374 eV  (n_scf = 13, accepted)
ramp step   8: up U = 3.6100 eV  F+E_penalty+E_count = -43392.32283261 eV  (n_scf = 13, accepted)

The routes to the ground state at that U, polymorph S2. Each is named for its start, which the run is free to leave. The fillings tried have the nominal charge's count of electrons, or one within an electron of it. Where none of them beat the state that the search began with, an element's lowest filling is that state's
route                          E (eV)        gap (eV)  moments (μB)
lowest of all                  -43392.32283  2.606     Cr +2.39,+2.43,+2.44,+2.42
each element's lowest filling  -43392.32283  2.608     Cr +2.39,+2.43,+2.44,+2.42
Our code's search              -43392.32283  2.606     Cr +2.39,+2.43,+2.44,+2.42
U-ramping                      -43392.32283  2.606     Cr +2.39,+2.43,+2.44,+2.42

Unlike fillings after relaxation of the cell and atoms in r²SCAN+U+D4, polymorph S2. The spin orders are calculated on filling 1
state      atoms  volume (Å³ an atom)  space group  E (eV)        gap (eV)  moments (μB)
filling 1  22     12.718               P1           -43394.54959  2.572     Cr +2.41,+2.45,+2.45,+2.44
filling 2  22     12.647               P1           -43389.6177   2.855     Cr +0.82,+0.81,+0.83,+0.83

The same in HSE06+D4, polymorph S2
state      E (eV)        gap (eV)  moments (μB)
filling 1  -43330.41266  3.455     Cr +2.39,+2.43,+2.43,+2.42
filling 2  -43326.1348   3.311     Cr +0.80,+0.80,+0.82,+0.81

The primitive cell to which the supercells and wavevectors below refer, and its spins, polymorph S2
a =   5.0752  -0.0026  -0.0009  (Å; length 5.075)
b =   0.0200   7.2079   0.0098  (Å; length 7.208)
c =   0.8064   1.8906   7.6511  (Å; length 7.922)
element  fractional position   moment (μB)
Cr       0.6933 0.6813 0.7079  +2.41
Cr       0.2721 0.3162 0.2813  +2.45
Cr       0.2137 0.4701 0.6573  +2.45
Cr       0.7679 0.5199 0.3410  +2.44

Collinear spin orders in r²SCAN+U, polymorph S2: the lowest 14 of 50, each against parallel spins in its own supercell (rows of the matrix on the primitive cell)
supercell    spins         above parallel (meV a primitive cell)  gap (eV)
100/010/003  uuuuuuuudddd  1.188                                  2.59
100/030/001  uuuuuuuudddd  1.634                                  2.60
100/010/002  uuuudddd      1.781                                  2.67
100/011/002  uuuudddd      4.148                                  2.71
110/020/001  udduduud      10.908                                 2.83
101/011/002  udduduud      10.943                                 2.79
101/010/002  udduduud      11.716                                 2.77
101/010/002  uuuddddu      12.241                                 2.73
101/010/002  uuuudddd      13.546                                 2.76
110/020/001  uuuudddd      13.864                                 2.75
101/011/002  uuuudddd      14.183                                 2.78
100/011/002  uduududd      14.374                                 2.74
110/020/001  uuuddddu      14.677                                 2.77
101/011/002  uuuddddu      14.972                                 2.73

The order that is called the lowest from here on, polymorph S2
uuuu in 100/010/001

Heisenberg fit, E = −Σ J s·s′ over pairs of unit spins within 7.0 Å, polymorph S2: 50 orders, rms energy 20.669 meV, rms miss of an order that is left out 1.676 meV
pair   distance (Å)  pairs a cell  J (meV)         error (meV)
Cr–Cr  2.99–3.00     2             2.785           0.121
Cr–Cr  3.05–3.05     1             0.891           0.185
Cr–Cr  3.08–3.08     1             1.085           0.186
Cr–Cr  3.37–3.37     1             3.620           0.188
Cr–Cr  3.41–3.41     1             3.632           0.186
Cr–Cr  3.50–3.50     1             2.121           0.186
Cr–Cr  3.53–3.53     1             -0.072          0.186
Cr–Cr  4.84–4.84     1             0.130           0.180
Cr–Cr  4.92–4.92     1             0.118           0.178
Cr–Cr  4.94–4.94     1             0.215           0.190
Cr–Cr  5.08–5.08     4             0.076           0.045
Cr–Cr  5.36–5.36     1             -0.140          0.178
Cr–Cr  5.40–5.40     1             -0.088          0.176
Cr–Cr  5.56–5.56     1             0.187           0.166
Cr–Cr  5.62–5.62     1             -0.008          0.170
Cr–Cr  5.75–5.75     2             0.136           0.113
Cr–Cr  6.02–6.04     2             0.010           0.117
Cr–Cr  6.10–6.12     4             0.146           0.066
Cr–Cr  6.16–6.16     1             not determined
Cr–Cr  6.18–6.19     3             0.177           0.085
Cr–Cr  6.40–6.41     2             0.036           0.092
Cr–Cr  6.43–6.44     1             not determined

Our DFT code, HSE06, polymorph S2, the lowest order, run in supercell 100/010/003
Crystal: 66 atoms, lattice volume = 839.395 Å³
Magnetization: 36.0000 μB (324.0000 up, 288.0000 down)
Absolute magnetization: 37.8646 μB (∫|ρ↑−ρ↓|, with the PAW one-centre terms)
E sigma→0 (E₀):  -129976.763122 eV

Our DFT code, HSE06, polymorph S2, a rival (uuuuuuuudddd in 100/010/003), run in supercell 100/010/003
Crystal: 66 atoms, lattice volume = 839.395 Å³
Magnetization: 12.0000 μB (312.0000 up, 300.0000 down)
Absolute magnetization: 37.8290 μB (∫|ρ↑−ρ↓|, with the PAW one-centre terms)
E sigma→0 (E₀):  -129976.761548 eV


Classical Monte Carlo on the fitted couplings, without anisotropy, polymorph S2. Those that aren't determined keep the damped fit's own values. The order parameter m is the root of the spins' share in their strongest wavevector, and the other columns are the largest cell's. χ is from the net moment's mean square with nothing subtracted, so in a cell with a net moment it grows with the cell
T (K)  m, 384 spins  m, 1152 spins  m, 3840 spins  C (k_B a spin)  χ (μB/T a spin)  net moment / saturation  wavevector
5.72   0.886         0.882          0.875          1.05            685              0.875                    0 0 0
7.59   0.849         0.836          0.829          1.11            463              0.829                    0 0 0
10     0.789         0.773          0.764          1.14            298              0.764                    0 0 0
12.5   0.720         0.700          0.684          1.19            192              0.684                    0 0 0
16.5   0.545         0.504          0.474          1.46            69.8             0.474                    0 0 0
20.4   0.323         0.223          0.147          1.24            2.74             0.097                    0 0.1 0
27.1   0.234         0.149          0.093          0.74            0.395            0.042                    0 0.1 0
36     0.208         0.131          0.077          0.59            0.144            0.029                    0.083 0 0

Peaks in that Monte Carlo, polymorph S2
spins  peak of m's variance (K)  maximum of smoothed C (K)  its height (k_B a spin)
384    18.34                     17.8                       1.63
1152   18.1                      17.8                       1.54
3840   18.03                     17.8                       1.63
peak of m's variance for 8 sets of couplings drawn from the fit's errors, each cooled through half as many temperatures, 384 spins (K): 7.64, 17.97, 18.04, 17.97, 18.89, 16.74, 18.82, 17.74
their standard deviation (K): 3.73
m at the lowest temperature (0.847 K), from the smallest cell to the largest: 0.984, 0.984, 0.983
the largest cell's strongest wavevector at the 47 temperatures below the peak: 0 0 0 at 47
its highest m there: 0.983

The lowest order after its own relaxation in r²SCAN+U+D4, polymorph S2
state         atoms  volume (Å³ an atom)  space group  E (eV)        gap (eV)  moments (μB)
lowest order  22     12.718               P1           -43394.54959  2.572     Cr +2.41,+2.45,+2.45,+2.44


Our DFT code, the lowest of the runs with spin–orbit coupling, polymorph S2. Fully relativistic potentials give this energy a zero of its own.
  R²SCAN+U gives a shell that isn't half full too little orbital moment, in an f shell by several times, so its orbital and total
  moments here are unreliable
Magnetization: |M| = 11.9963 μB,  M = (-7.4261, -2.3935, -9.1123) μB
E sigma→0 (E₀):  -43374.812727 eV
--- Hubbard shell moments (per corrected site; Tr N in electrons; μ in μ_B) ---
  shell 0 (Cr): Tr N=4.1835  μ_S=(-1.7867, -0.5758, -2.1927)  μ_L=(+0.0186, +0.0055, +0.0224)  μ=(-1.7681, -0.5703, -2.1704)
  shell 1 (Cr): Tr N=4.1652  μ_S=(-1.7948, -0.5785, -2.2027)  μ_L=(+0.0170, +0.0057, +0.0214)  μ=(-1.7778, -0.5728, -2.1812)
  shell 2 (Cr): Tr N=4.1576  μ_S=(-1.7972, -0.5793, -2.2053)  μ_L=(+0.0178, +0.0052, +0.0210)  μ=(-1.7794, -0.5742, -2.1843)
  shell 3 (Cr): Tr N=4.1747  μ_S=(-1.7952, -0.5785, -2.2027)  μ_L=(+0.0166, +0.0057, +0.0212)  μ=(-1.7785, -0.5728, -2.1815)



Our DFT code, high-frequency dielectric tensor by linear response in HSE06, polymorph S2, and the hybrid's share of exact exchange
  3.686    0.055   -0.065
  0.055    3.859   -0.000
 -0.065   -0.000    4.096
3 / trace = 3 / 11.641 = 0.258
Our DFT code warned that the k-mesh looks too coarse for this response.


Starting structure, polymorph S3, as r²SCAN+rVV10 relaxed it
atoms  volume (Å³ an atom)
22     12.569

Our DFT code, linear response in r²SCAN+U, polymorph S3, in a first state, with U in = Cr 4.0 eV, cell repeated 2×1×1
Crystal: 44 atoms, lattice volume = 553.050 Å³
Cr (atom 14 and its equivalents): n₀ = 4.1549, χ₀ = -0.2080 eV⁻¹, χ = -0.1191 eV⁻¹, U = 3.583 eV
Cr (atom 15 and its equivalents): n₀ = 4.1426, χ₀ = -0.2096 eV⁻¹, χ = -0.1193 eV⁻¹, U = 3.606 eV

Our DFT code, linear response in r²SCAN+U, polymorph S3, in the lowest state of the search below, with U in = Cr 3.59 eV, cell repeated 2×1×1
Crystal: 44 atoms, lattice volume = 553.050 Å³
Cr (atom 14 and its equivalents): n₀ = 4.1667, χ₀ = -0.2115 eV⁻¹, χ = -0.1202 eV⁻¹, U = 3.589 eV
Cr (atom 15 and its equivalents): n₀ = 4.1546, χ₀ = -0.2130 eV⁻¹, χ = -0.1203 eV⁻¹, U = 3.611 eV

U by element, polymorph S3. The U used comes from the state before the last search, as the mean over that element's sites, and the last column is how far it moves when recalculated in that search's lowest state
element  U used (eV)  from             change (eV)
Cr       3.59         linear response  0.01

Occupation-matrix control in r²SCAN+U, polymorph S3, Cr with 3 electrons: 12 of 12 starts converged, and the lowest 10 end within 1 meV an ion of each other
above lowest (eV an ion)  gap (eV)  moments (μB)
0.0000                    2.35      Cr |m| 2.40 to 2.41

Our DFT code, U-ramping in r²SCAN+U, polymorph S3 (some columns)
ramp step   1: up U = 0.0000 eV  F+E_penalty+E_count = -43399.79635915 eV  (n_scf = 21, accepted)
ramp step   2: up U = 0.2500 eV  F+E_penalty+E_count = -43399.24735420 eV  (n_scf = 11, accepted)
ramp step   3: up U = 0.5000 eV  F+E_penalty+E_count = -43398.70239701 eV  (n_scf = 11, accepted)
ramp step   4: up U = 1.0000 eV  F+E_penalty+E_count = -43397.62415593 eV  (n_scf = 12, accepted)
ramp step   5: up U = 1.5000 eV  F+E_penalty+E_count = -43396.56082419 eV  (n_scf = 12, accepted)
ramp step   6: up U = 2.2500 eV  F+E_penalty+E_count = -43394.99240283 eV  (n_scf = 13, accepted)
ramp step   7: up U = 3.0000 eV  F+E_penalty+E_count = -43393.45440836 eV  (n_scf = 14, accepted)
ramp step   8: up U = 3.5900 eV  F+E_penalty+E_count = -43392.26505935 eV  (n_scf = 14, accepted)

The routes to the ground state at that U, polymorph S3. Each is named for its start, which the run is free to leave. The fillings tried have the nominal charge's count of electrons, or one within an electron of it. Where none of them beat the state that the search began with, an element's lowest filling is that state's
route                          E (eV)        gap (eV)  moments (μB)
lowest of all                  -43392.26506  2.346     Cr +2.41,+2.40,+2.40,+2.41
each element's lowest filling  -43392.26506  2.348     Cr +2.41,+2.40,+2.40,+2.41
Our code's search              -43392.26506  2.345     Cr +2.41,+2.40,+2.40,+2.41
U-ramping                      -43392.26506  2.346     Cr +2.41,+2.40,+2.40,+2.41

Unlike fillings after relaxation of the cell and atoms in r²SCAN+U+D4, polymorph S3. The spin orders are calculated on filling 1
state      atoms  volume (Å³ an atom)  space group  E (eV)        gap (eV)  moments (μB)
filling 1  22     12.783               P-1          -43394.48998  2.329     Cr +2.43,+2.42,+2.42,+2.43
filling 2  22     12.713               P-1          -43389.60753  2.606     Cr +0.81,+0.83,+0.83,+0.81

The same in HSE06+D4, polymorph S3
state      E (eV)        gap (eV)  moments (μB)
filling 1  -43330.30785  3.235     Cr +2.42,+2.40,+2.40,+2.42
filling 2  -43326.05356  3.291     Cr +0.80,+0.83,+0.83,+0.80

The primitive cell to which the supercells and wavevectors below refer, and its spins, polymorph S3
a =   4.5654  -0.0045   0.0052  (Å; length 4.565)
b =  -0.8052   7.7267   0.0247  (Å; length 7.769)
c =  -0.2051  -0.1177   7.9724  (Å; length 7.976)
element  fractional position   moment (μB)
Cr       0.5076 0.4708 0.1782  +2.43
Cr       0.0155 0.7987 0.0536  +2.42
Cr       0.9851 0.2017 0.9458  +2.42
Cr       0.4931 0.5296 0.8210  +2.43

Collinear spin orders in r²SCAN+U, polymorph S3: the lowest 14 of 48, each against parallel spins in its own supercell (rows of the matrix on the primitive cell)
supercell    spins         above parallel (meV a primitive cell)  gap (eV)
100/010/003  uuuuuudddduu  0.064                                  2.32
100/010/002  uudddduu      0.097                                  2.36
101/010/002  udduduud      0.706                                  2.72
200/010/001  ududdudu      0.986                                  2.74
110/020/001  udduduud      1.620                                  2.63
101/011/002  ududdudu      1.770                                  2.65
200/010/001  uududdud      2.536                                  2.57
120/030/001  uuuudududddd  4.028                                  2.48
100/020/001  uudddduu      4.615                                  2.76
100/011/002  uuuudddd      4.736                                  2.79
100/011/002  uuuddddu      5.685                                  2.56
110/020/001  uuuudddd      5.865                                  2.82
101/011/002  uudddduu      6.144                                  2.83
120/030/001  uuududduduud  6.251                                  2.55

The order that is called the lowest from here on, polymorph S3
uuuu in 100/010/001

Heisenberg fit, E = −Σ J s·s′ over pairs of unit spins within 7.0 Å, polymorph S3: 48 orders, rms energy 10.133 meV, rms miss of an order that is left out 0.486 meV
pair   distance (Å)  pairs a cell  J (meV)         error (meV)
Cr–Cr  2.89–2.89     1             1.313           0.072
Cr–Cr  3.27–3.27     1             3.100           0.062
Cr–Cr  3.43–3.43     2             1.927           0.033
Cr–Cr  3.49–3.49     2             -0.181          0.034
Cr–Cr  3.69–3.70     4             0.458           0.022
Cr–Cr  4.57–4.57     4             -0.233          0.015
Cr–Cr  4.70–4.70     1             0.215           0.075
Cr–Cr  5.15–5.15     1             0.071           0.060
Cr–Cr  5.24–5.24     1             -0.258          0.086
Cr–Cr  5.37–5.37     1             0.021           0.099
Cr–Cr  5.44–5.44     1             -0.028          0.089
Cr–Cr  5.54–5.54     2             0.128           0.034
Cr–Cr  5.97–5.97     1             -0.077          0.081
Cr–Cr  6.02–6.02     2             0.015           0.032
Cr–Cr  6.18–6.18     2             0.124           0.032
Cr–Cr  6.29–6.29     1             -0.211          0.060
Cr–Cr  6.65–6.65     2             0.018           0.030
Cr–Cr  6.72–6.72     1             not determined
Cr–Cr  6.80–6.80     1             not determined
Cr–Cr  6.86–6.86     2             -0.005          0.027
Cr–Cr  6.89–6.89     2             0.003           0.027

Our DFT code, HSE06, polymorph S3, the lowest order, run in supercell 100/010/002
Crystal: 44 atoms, lattice volume = 562.451 Å³
Magnetization: 24.0000 μB (216.0000 up, 192.0000 down)
Absolute magnetization: 25.2998 μB (∫|ρ↑−ρ↓|, with the PAW one-centre terms)
E sigma→0 (E₀):  -86650.977460 eV

Our DFT code, HSE06, polymorph S3, a rival (uudddduu in 100/010/002), run in supercell 100/010/002
Crystal: 44 atoms, lattice volume = 562.451 Å³
Magnetization: 0.0000 μB (204.0000 up, 204.0000 down)
Absolute magnetization: 25.2870 μB (∫|ρ↑−ρ↓|, with the PAW one-centre terms)
E sigma→0 (E₀):  -86650.977943 eV

That rival above the lowest order, polymorph S3. It is the closest among the orders that fit one supercell with the lowest, kept their moments before the hybrid and differ from it in the fitted pairs' alignments. The hybrid's difference is rounded to a hundredth of a meV
functional  meV a primitive cell
r²SCAN+U    0.097
HSE06       -0.240
other orders that lie below that rival in r²SCAN+U and weren't run in HSE06: 1, the nearest within 0.064 meV of the lowest

Classical Monte Carlo on the fitted couplings, without anisotropy, polymorph S3. Those that aren't determined keep the damped fit's own values. The order parameter m is the root of the spins' share in their strongest wavevector, and the other columns are the largest cell's. χ is from the net moment's mean square with nothing subtracted, so in a cell with a net moment it grows with the cell
T (K)  m, 384 spins  m, 1440 spins  m, 3584 spins  C (k_B a spin)  χ (μB/T a spin)  net moment / saturation  wavevector
1.3    0.697         0.828          0.822          0.94            1.3              0.018                    0.214 0 0.125
1.72   0.703         0.803          0.802          1.05            1.3              0.020                    0.214 0 0.125
2.13   0.557         0.767          0.762          1.06            1.33             0.022                    0.214 0 0.125
2.82   0.502         0.696          0.696          1.09            1.84             0.031                    0.214 0 0.125
3.74   0.484         0.507          0.459          1.27            2.12             0.039                    0.214 0 0.125
4.97   0.367         0.258          0.193          1.42            2.87             0.051                    0.214 0 0.25
6.14   0.318         0.196          0.137          1.12            1.67             0.043                    0.214 0 0.125
8.15   0.270         0.153          0.103          0.79            1                0.039                    0.286 0 0.25
10.1   0.241         0.138          0.093          0.73            0.48             0.030                    0.214 0 0.125

Peaks in that Monte Carlo, polymorph S3
spins  peak of m's variance (K)  maximum of smoothed C (K)  its height (k_B a spin)
384    2.59                      3.03                       1.25
1440   3.89                      3.74                       1.31
3584   4.29                      4.31                       1.32
peak of m's variance for 8 sets of couplings drawn from the fit's errors, each cooled through half as many temperatures, 384 spins (K): 3.03, 1.1, 3.8, 3.14, 2.49, 3.46, 3.04, 2.96
their standard deviation (K): 0.81
m at the lowest temperature (0.595 K), from the smallest cell to the largest: 0.867, 0.859, 0.838
the largest cell's strongest wavevector at the 29 temperatures below the peak: 0.214 0 0.125 at 29
its highest m there: 0.851

The lowest order after its own relaxation in r²SCAN+U+D4, polymorph S3
state         atoms  volume (Å³ an atom)  space group  E (eV)        gap (eV)  moments (μB)
lowest order  22     12.783               P-1          -43394.48998  2.329     Cr +2.43,+2.42,+2.42,+2.43


Our DFT code, the lowest of the runs with spin–orbit coupling, polymorph S3. Fully relativistic potentials give this energy a zero of its own.
  R²SCAN+U gives a shell that isn't half full too little orbital moment, in an f shell by several times, so its orbital and total
  moments here are unreliable
Magnetization: |M| = 11.9963 μB,  M = (+9.2707, +5.3859, +5.3812) μB
E sigma→0 (E₀):  -43374.754449 eV
--- Hubbard shell moments (per corrected site; Tr N in electrons; μ in μ_B) ---
  shell 0 (Cr): Tr N=4.1540  μ_S=(+2.2425, +1.3027, +1.3014)  μ_L=(-0.0236, -0.0136, -0.0155)  μ=(+2.2189, +1.2892, +1.2860)
  shell 1 (Cr): Tr N=4.1431  μ_S=(+2.2425, +1.3032, +1.3016)  μ_L=(-0.0243, -0.0164, -0.0126)  μ=(+2.2182, +1.2868, +1.2889)
  shell 2 (Cr): Tr N=4.1430  μ_S=(+2.2426, +1.3032, +1.3016)  μ_L=(-0.0243, -0.0164, -0.0126)  μ=(+2.2182, +1.2868, +1.2890)
  shell 3 (Cr): Tr N=4.1540  μ_S=(+2.2425, +1.3027, +1.3014)  μ_L=(-0.0236, -0.0136, -0.0155)  μ=(+2.2189, +1.2891, +1.2859)



Our DFT code, high-frequency dielectric tensor by linear response in HSE06, polymorph S3, and the hybrid's share of exact exchange
  3.685    0.279   -0.010
  0.279    3.959   -0.051
 -0.010   -0.051    3.683
3 / trace = 3 / 11.327 = 0.265


